# Local structure and the atoms' vibrations: In2Ni3Si3, polymorph S33

The nominal charges in In2Ni3Si3 are In +3, Ni +2 and Si -4.

Local structure and the atoms' vibrations of polymorph S33: near contacts, from the learned potential's harmonic phonons
| Pair | Contacts in the primitive cell | Mean length (Å) | Static variance (Å²) | Thermal σ² at 20 K (Å²) | At 300 K | Range of lengths (Å) | Range of σ² at 300 K |
| --- | --- | --- | --- | --- | --- | --- | --- |
| Si–Si | 8 | 2.667 | 0.0074 | 0.0045 | 0.0096 | 2.581 to 2.763 | 0.0072 to 0.0142 |
| Si–Ni from 2.29 Å | 32 | 2.358 | 0.0016 | 0.0032 | 0.0064 | 2.290 to 2.436 | 0.0048 to 0.0081 |
| Si–Ni from 2.73 Å | 2 | 2.732 | 0.0000 | 0.0069 | 0.0303 | 2.732 to 2.732 | 0.0303 to 0.0303 |
| In–Si from 2.82 Å | 6 | 2.906 | 0.0041 | 0.0039 | 0.0143 | 2.816 to 2.951 | 0.0108 to 0.0160 |
| In–Si from 3.46 Å | 2 | 3.458 | 0.0000 | 0.0047 | 0.0253 | 3.458 to 3.458 | 0.0253 to 0.0253 |
| Ni–Ni | 10 | 2.488 | 0.0057 | 0.0024 | 0.0055 | 2.348 to 2.554 | 0.0030 to 0.0067 |
| In–Ni from 2.81 Å | 6 | 2.807 | 0.0000 | 0.0035 | 0.0158 | 2.806 to 2.808 | 0.0128 to 0.0173 |
| In–Ni from 3.02 Å | 2 | 3.020 | 0.0000 | 0.0053 | 0.0314 | 3.020 to 3.020 | 0.0314 to 0.0314 |
| In–In from 3.07 Å | 10 | 3.130 | 0.0034 | 0.0035 | 0.0206 | 3.070 to 3.198 | 0.0150 to 0.0263 |
| In–In from 3.47 Å | 4 | 3.474 | 0.0000 | 0.0051 | 0.0414 | 3.474 to 3.474 | 0.0414 to 0.0414 |
| In–In from 3.76 Å | 4 | 3.758 | 0.0000 | 0.0111 | 0.1288 | 3.758 to 3.758 | 0.0199 to 0.2377 |

The atoms' vibrations in S33, where β is the reduced partition function ratio for a nominal isotope one unit heavier than the element's mean mass
| Element | Kinetic energy at 300 K (meV) | Mean force constant (N/m) | 1000 ln β per mass unit at 300 K | At 600 K |
| --- | --- | --- | --- | --- |
| Si | 45.23 | 150 | 8.58 | 2.21 |
| Ni | 42.10 | 159 | 2.15 | 0.55 |
| In | 39.39 | 56 | 0.20 | 0.05 |

Limits and warnings
The motion is harmonic, so the peaks are symmetric. These values have no error bar of their own.
With the force constants interpolated between the supercell's own wave vectors, S33 has imaginary modes down to 0.22i THz, which are left out of any sum that meets them. At q = (−15/31, −4/31, −14/31) in the conventional cell's reciprocal axes, interpolation gives 0.22i THz, and a supercell that holds that wave vector gives 0.19i THz. So the potential has a weak instability there, and values that hang on the lowest modes are unsure.
In S33 40% of the rms force at 600 K isn't harmonic, so its values at that temperature and above are rough.
No separate long-range electric term is added to the phonons, so the splitting of longitudinal from transverse optical modes is missing at Γ and rough near it.
Neutrons are strongly absorbed by natural In, and that absorption is left out.

Wall time and hardware
The phonons, the pair distributions and the neutron spectra together, in the learned potential, for S33 (16 atoms in the cell): 33 s on one H100 and 20 CPU cores, both shared with up to five other calculations.
